# Thermal expansion and heat capacity: In4TeCl16, polymorph S4

The nominal charges in In4TeCl16 are In +3, Te +4 and Cl -1.

Thermal expansion and heat capacity of polymorph S4, from harmonic phonons in the learned potential
| At 300 K | Value | Error bar | The bar covers |
| --- | --- | --- | --- |
| Volume expansion, first order (10⁻⁶/K) | 82.7 | ±6.9 | supercell, mesh and strain; the two theories |
| Volume expansion, quasi-harmonic over volume (10⁻⁶/K) | 89.4 | ±6.8 | the two theories; the fit's range |
| Grüneisen parameter, αBV/Cv | 0.70 | ±0.06 | supercell, mesh and strain; the two theories |
| Cp (J/(K mol of atoms)) | 23.72 | ±0.07 | supercell, mesh and strain; the expansion's bar |
| Vibrational entropy (J/(K mol of atoms)) | 36.92 | ±0.06 | supercell, mesh and strain |
| Static bulk modulus (GPa) | 11.1 | ±0.1 | supercell, mesh and strain |
| Bulk modulus, quasi-harmonic over volume (GPa) | 9.2 | ±0.1 | the fit's range |
| Cp (J/(g K)) | 0.432 | ±0.001 | supercell, mesh and strain; the expansion's bar |
| Debye temperature of the hot limit, from the mean square frequency (K) | 358 | not calculated | nothing |

Linear expansion of S4 at 300 K, to first order (10⁻⁶/K)
| Run | Along a | Along b | Along c | Least principal value | Middle | Greatest |
| --- | --- | --- | --- | --- | --- | --- |
| Main | 17.9 | 13.3 | 49.2 | 13.0 | 16.9 | 52.8 |
| Repeated with other settings | 17.7 | 13.6 | 50.6 | 13.4 | 16.9 | 53.4 |

Against temperature
| T (K) | Volume expansion, first order (10⁻⁶/K) | Volume expansion, quasi-harmonic over volume (10⁻⁶/K) | Cp, first order (J/(g K)) | Bulk modulus, quasi-harmonic over volume (GPa) |
| --- | --- | --- | --- | --- |
| 100 | 67.8 | 70.5 | 0.288 | 10.3 |
| 200 | 79.5 | 84.4 | 0.397 | 9.7 |
| 300 | 82.7 | 89.4 | 0.432 | 9.2 |
| 400 | 83.9 | 92.1 | 0.447 | 8.7 |
| 600 | 84.8 | 94.4 | 0.462 | 7.9 |

Sources of the error bar on the first-order volume expansion of S4, added in quadrature
| Source | Arithmetic | Change (10⁻⁶/K) |
| --- | --- | --- |
| supercell, mesh and strain | 83.82 − 82.67 | 1.15 |
| the two theories | 89.44 − 82.67 | 6.77 |

Limits and warnings
No bar covers anharmonicity beyond the quasi-harmonic level or the functional's error.
With the force constants interpolated between the supercell's own wave vectors, S4 has imaginary modes down to 0.14i THz, which are left out of any sum that meets them. At q = (0, 0, −1/2) in the conventional cell's reciprocal axes, interpolation gives 0.14i THz, and a supercell that holds that wave vector gives 0.23 THz. So that mode is an artefact of the interpolation.
In S4 41% of the rms force at 300 K isn't harmonic, so its values at that temperature and above are rough.
No separate long-range electric term is added to the phonons, so the splitting of longitudinal from transverse optical modes is missing at Γ and rough near it.
Values above room temperature assume that the phase survives.

Wall time and hardware
The relaxation and the phonons at rest, under strain and at each volume, with their tests, in the learned potential, for S4 (42 atoms in the cell): 61 s on one H100 and 20 CPU cores, both shared with up to five other calculations.
